# Excerpts of the DFT runs: MnV3Pd2F21

Calculated with VASP (r²SCAN+rVV10).

The nominal charges in MnV3Pd2F21 are Mn +2, V +5, Pd +2 and F -1.

VASP, the last line of OSZICAR for every state that had DFT:
polymorph S324, state S324, 54 atoms: 1 F= -.46984624E+03 E0= -.46984495E+03  d E =-.256609E-02  mag=    12.0000
    E0 / atoms = -469.84495 / 54 = -8.70083 eV
polymorph F1, state F1-2, 54 atoms: 1 F= -.46981178E+03 E0= -.46981178E+03  d E =-.504385E-12  mag=    12.0000
    E0 / atoms = -469.81178 / 54 = -8.70022 eV
polymorph S401, state S401, 27 atoms: 1 F= -.23485677E+03 E0= -.23484976E+03  d E =-.140235E-01  mag=     5.2259
    E0 / atoms = -234.84976 / 27 = -8.69814 eV
polymorph F1, state F1-1, 54 atoms: 1 F= -.46965688E+03 E0= -.46965688E+03  d E =-.916861E-12  mag=     9.9932
    E0 / atoms = -469.65688 / 54 = -8.69735 eV
polymorph S237, state S237, 54 atoms: 1 F= -.46948489E+03 E0= -.46948484E+03  d E =-.103697E-03  mag=    12.0045
    E0 / atoms = -469.48484 / 54 = -8.69416 eV
polymorph S169, state S169, 27 atoms: 1 F= -.23474035E+03 E0= -.23474035E+03  d E =-.220789E-11  mag=     3.0000
    E0 / atoms = -234.74035 / 27 = -8.69409 eV
polymorph S160, state S160, 27 atoms: 1 F= -.23473685E+03 E0= -.23473685E+03  d E =-.353651E-13  mag=     3.0000
    E0 / atoms = -234.73685 / 27 = -8.69396 eV
polymorph S165, state S165, 27 atoms: 1 F= -.23473531E+03 E0= -.23473531E+03  d E =-.127861E-19  mag=     3.0000
    E0 / atoms = -234.73531 / 27 = -8.69390 eV
polymorph F2, state F2-1, 54 atoms: 1 F= -.46937958E+03 E0= -.46937958E+03  d E =-.868635E-32  mag=    10.0000
    E0 / atoms = -469.37958 / 54 = -8.69221 eV
polymorph S220, state S220, 27 atoms: 1 F= -.23467338E+03 E0= -.23467338E+03  d E =-.761305E-15  mag=     3.0000
    E0 / atoms = -234.67338 / 27 = -8.69161 eV
polymorph S252, state S252, 27 atoms: 1 F= -.23465882E+03 E0= -.23465882E+03  d E =-.100797E-21  mag=     3.0000
    E0 / atoms = -234.65882 / 27 = -8.69107 eV
polymorph F2, state F2-2, 54 atoms: 1 F= -.46928992E+03 E0= -.46927551E+03  d E =-.288266E-01  mag=    10.0286
    E0 / atoms = -469.27551 / 54 = -8.69029 eV
polymorph F3, state F3-2, 54 atoms: 1 F= -.46921748E+03 E0= -.46920683E+03  d E =-.213027E-01  mag=     8.0121
    E0 / atoms = -469.20683 / 54 = -8.68902 eV
polymorph S272, state S272, 27 atoms: 1 F= -.23460078E+03 E0= -.23460078E+03  d E =-.813588E-18  mag=     3.0000
    E0 / atoms = -234.60078 / 27 = -8.68892 eV
polymorph F3, state F3-1, 54 atoms: 1 F= -.46916593E+03 E0= -.46916593E+03  d E =-.876065E-24  mag=    10.0000
    E0 / atoms = -469.16593 / 54 = -8.68826 eV
polymorph S571, state S571, 54 atoms: 1 F= -.46913079E+03 E0= -.46913079E+03  d E =-.284663E-11  mag=    10.0000
    E0 / atoms = -469.13079 / 54 = -8.68761 eV
polymorph S364, state S364, 54 atoms: 1 F= -.46907103E+03 E0= -.46907103E+03  d E =-.817154E-06  mag=    10.0000
    E0 / atoms = -469.07103 / 54 = -8.68650 eV
polymorph S144, state S144, 54 atoms: 1 F= -.46903479E+03 E0= -.46903479E+03  d E =-.176643E-51  mag=    10.0000
    E0 / atoms = -469.03479 / 54 = -8.68583 eV
polymorph S168, state S168, 54 atoms: 1 F= -.46898195E+03 E0= -.46898195E+03  d E =-.304783E-36  mag=    10.0000
    E0 / atoms = -468.98195 / 54 = -8.68485 eV
polymorph F1, state F1-SQS, 54 atoms: 1 F= -.46552206E+03 E0= -.46549637E+03  d E =-.513740E-01  mag=    10.4136
    E0 / atoms = -465.49637 / 54 = -8.62030 eV
The same for the competing phases that are in no reaction up to 1200 K:
F3Mn (a lone molecule), 4 atoms: 1 F= -.33035088E+02 E0= -.33035088E+02  d E =-.782603E-13  mag=     4.0000
    E0 / atoms = -33.03509 / 4 = -8.25877 eV
F3Pd (a lone molecule), 4 atoms: 1 F= -.32252596E+02 E0= -.32252596E+02  d E =-.415598E-32  mag=     1.0000
    E0 / atoms = -32.25260 / 4 = -8.06315 eV

VASP's OSZICAR for state S324:
       N       E                     dE             d eps       ncg     rms          rms(c)
DAV:   1    -0.469846264728E+03   -0.46985E+03   -0.41900E-04 36660   0.126E-01    0.933E-02
DAV:   2    -0.469846233232E+03    0.31495E-04   -0.97313E-05 19500   0.544E-02    0.302E-02
DAV:   3    -0.469846235407E+03   -0.21752E-05   -0.27222E-05 16890   0.335E-02    0.149E-02
DAV:   4    -0.469846235479E+03   -0.71763E-07   -0.97975E-06 14940   0.327E-02    0.116E-02
DAV:   5    -0.469846235047E+03    0.43223E-06   -0.74627E-06 14820   0.288E-02
   1 F= -.46984624E+03 E0= -.46984495E+03  d E =-.256609E-02  mag=    12.0000

VASP's OUTCAR for state S324, positions and forces, with the atoms in the order F F F F F F F F F F F F F F F F F F F F F F F F F F F F F F F F F F F F F F F F F F V V V V V V Mn Mn Pd Pd Pd Pd:
 POSITION                                       TOTAL-FORCE (eV/Angst)
 -----------------------------------------------------------------------------------
      9.20207      7.92088      9.02373         0.001416     -0.005226     -0.022520
      9.24131      8.29826      6.32180         0.007395      0.008774      0.011684
      9.41996     13.51743      6.30578        -0.006012     -0.001397      0.005594
      8.99909     13.85999      9.01655         0.005282     -0.002826      0.003851
      9.06493      5.38283      6.82675         0.018097      0.000162     -0.005623
      9.10941     10.91823      8.35965         0.054497     -0.007477      0.012133
      4.21676     12.32837      7.74142        -0.013945     -0.018853      0.000358
      4.22369     14.94275      7.58435        -0.010692      0.015218      0.002518
      4.12109      6.96809      1.33972         0.013815      0.016240      0.007599
      4.17184      9.71686      1.76479         0.008357     -0.013207     -0.006585
      6.76917     14.91286      7.47363         0.012340      0.006348     -0.003261
      6.77847     12.38465      7.60440         0.003040      0.004603     -0.003928
      3.21951      3.91016      4.56978        -0.002853      0.000280      0.002336
      3.12462     12.29254      4.29910        -0.000180      0.003788      0.007256
      5.34047     13.52936      5.88163        -0.010715      0.004114     -0.025799
      5.70746      2.82265      3.30152         0.010715     -0.004114      0.025799
      5.35335      8.07655      3.24748         0.005302     -0.003978      0.001133
      5.69459      8.27546      5.93567        -0.005302      0.003978     -0.001133
      5.32183     10.98965      3.79096         0.017572     -0.005827     -0.002951
      5.72610      5.36236      5.39219        -0.017572      0.005827      0.002951
      7.95205      6.87139      4.71350         0.004370      0.001259      0.004326
      7.91773      9.44710      4.52362        -0.009129      0.001605      0.001323
      4.20546      6.80477      7.52269         0.010720      0.008118     -0.000045
      4.23072      9.34543      7.75703        -0.008919      0.019312      0.016347
      3.09588      9.48062      4.46965        -0.004370     -0.001259     -0.004326
      3.13020      6.90491      4.65953         0.009129     -0.001605     -0.001323
      6.84247      9.54724      1.66046        -0.010720     -0.008118      0.000045
      6.81721      7.00658      1.42612         0.008919     -0.019312     -0.016347
      1.80662      8.05375      2.86135        -0.007395     -0.008774     -0.011684
      1.84586      8.43113      0.15942        -0.001416      0.005226      0.022520
      2.04884      2.49202      0.16660        -0.005282      0.002826     -0.003851
      1.62797      2.83458      2.87737         0.006012      0.001397     -0.005594
      1.93853      5.43378      0.82350        -0.054497      0.007477     -0.012133
      1.98300     10.96918      2.35640        -0.018097     -0.000162      0.005623
      4.27876      1.43915      1.70952        -0.012340     -0.006348      0.003261
      4.26946      3.96736      1.57875        -0.003040     -0.004603      0.003928
      7.82842     12.44185      4.61337         0.002853     -0.000280     -0.002336
      7.92331      4.05947      4.88405         0.000180     -0.003788     -0.007256
      6.83117      4.02364      1.44173         0.013945      0.018853     -0.000358
      6.82424      1.40926      1.59880         0.010692     -0.015218     -0.002518
      6.92684      9.38392      7.84343        -0.013815     -0.016240     -0.007599
      6.87609      6.63515      7.41836        -0.008357      0.013207      0.006585
      1.83606      8.17601      4.59157        -0.000000      0.000000     -0.000000
      1.83514      2.64470      4.59157        -0.000000      0.000000     -0.000000
      5.55398      2.72952      1.57580        -0.020302      0.006416      0.006836
      5.51633      8.28167      1.53047        -0.021560      0.007770     -0.000222
      5.49395     13.62249      7.60735         0.020302     -0.006416     -0.006836
      5.53160      8.07034      7.65268         0.021560     -0.007770      0.000222
      7.38733      5.37275      6.13114        -0.000850     -0.010614     -0.005652
      3.66060     10.97926      3.05201         0.000850      0.010614      0.005652
      3.69294      5.33136      6.06935        -0.003214     -0.002554     -0.004595
      7.35499     11.02065      3.11379         0.003214      0.002554      0.004595
      0.00092      5.53130      0.00000        -0.000000      0.000000     -0.000000
      3.68883      5.53130      0.00000        -0.000000      0.000000     -0.000000
 -----------------------------------------------------------------------------------
    total drift:                               -0.000000      0.000000      0.000000
